# Searches of neighbouring compositions: ErCrInO5

DFT here is VASP in r²SCAN+rVV10. “The potential” is a learned interatomic potential.

Er5Cr2O12, as DFT relaxed it:
C2; a 11.919, b 5.725, c 7.082, α 90.0, β 107.4, γ 90.0
Er 4c 0.694 0.005 0.359
Er 4c 0.690 0.002 0.831
Er 2b 0.000 0.005 0.500
Cr 2a 0.000 0.225 0.000
Cr 2a 0.000 0.742 0.000
O 4c 0.999 0.000 0.822
O 4c 0.663 0.240 0.080
O 4c 0.656 0.763 0.078
O 4c 0.654 0.254 0.578
O 4c 0.652 0.754 0.574
O 4c 0.500 0.997 0.185
Er has 6 or 7 O at 2.24–2.36 Å; Cr has 6 O at 1.79–2.04 Å.

The relaxation of Er5Cr2O12 on the coarser k-mesh, printed by the script:
step   energy/eV  volume/Å³  force/(eV/Å)  pressure/GPa  cycles
   1  -335.11856    233.093        0.3511        -2.171      25
   2  -335.16121    230.486        0.1304         0.086      12
   3  -335.16239     230.51        0.0266         0.087      13
   4  -335.16254    230.605        0.0078          0.07      15

VASP's OSZICAR for Er5Cr2O12, on the final 5×4×4 k-mesh:
       N       E                     dE             d eps       ncg     rms          rms(c)
DAV:   1     0.374175812592E+04    0.37418E+04   -0.53652E+04 18952   0.207E+03
DAV:   2     0.686234231349E+03   -0.30555E+04   -0.29204E+04 22368   0.111E+03
DAV:   3    -0.102015447956E+03   -0.78825E+03   -0.73577E+03 30523   0.652E+02
DAV:   4    -0.349086666334E+03   -0.24707E+03   -0.21940E+03 32032   0.338E+02
DAV:   5    -0.409876518746E+03   -0.60790E+02   -0.58820E+02 32464   0.201E+02
DAV:   6    -0.418879609545E+03   -0.90031E+01   -0.88341E+01 32248   0.737E+01    0.918E+01
DAV:   7    -0.336436525405E+03    0.82443E+02   -0.91149E+01 31048   0.111E+02    0.611E+01
DAV:   8    -0.336632455332E+03   -0.19593E+00   -0.56725E+01 31984   0.670E+01    0.516E+01
DAV:   9    -0.335135299540E+03    0.14972E+01   -0.15684E+01 29208   0.608E+01    0.453E+01
DAV:  10    -0.335494594683E+03   -0.35930E+00   -0.73429E+00 31184   0.511E+01    0.262E+01
DAV:  11    -0.336171899929E+03   -0.67731E+00   -0.53523E+00 31608   0.384E+01    0.119E+01
DAV:  12    -0.335134124156E+03    0.10378E+01   -0.22539E+00 31728   0.295E+01    0.412E+00
DAV:  13    -0.335127511571E+03    0.66126E-02   -0.71156E-01 31944   0.747E+00    0.166E+00
DAV:  14    -0.335134513443E+03   -0.70019E-02   -0.10963E-01 31079   0.448E+00    0.184E+00
DAV:  15    -0.335140467425E+03   -0.59540E-02   -0.42194E-02 31920   0.198E+00    0.168E+00
DAV:  16    -0.335150346671E+03   -0.98792E-02   -0.27733E-02 32280   0.181E+00    0.144E+00
DAV:  17    -0.335159541057E+03   -0.91944E-02   -0.63174E-02 31408   0.309E+00    0.103E+00
DAV:  18    -0.335158227797E+03    0.13133E-02   -0.22424E-02 30879   0.236E+00    0.646E-01
DAV:  19    -0.335160435349E+03   -0.22076E-02   -0.84371E-03 31872   0.103E+00    0.483E-01
DAV:  20    -0.335162173616E+03   -0.17383E-02   -0.44260E-03 31853   0.101E+00    0.189E-01
DAV:  21    -0.335162741178E+03   -0.56756E-03   -0.29420E-03 32064   0.552E-01    0.127E-01
DAV:  22    -0.335162716851E+03    0.24327E-04   -0.44598E-04 31220   0.345E-01    0.729E-02
DAV:  23    -0.335162734343E+03   -0.17493E-04   -0.95590E-05 26440   0.135E-01    0.265E-02
DAV:  24    -0.335162730612E+03    0.37314E-05   -0.14833E-05 17076   0.592E-02
   1 F= -.33516273E+03 E0= -.33516251E+03  d E =-.435119E-03  mag=     3.0000

The lowest states of the two searches for ErCr2InO8, in the potential:
group  atoms  Å³/atom  meV/atom
P-1       24    11.14       0.0
P-1       24    11.15       0.0
P-1       24    11.14       1.4
P-1       24    11.14       1.4
P2/c      24    11.12       2.5
P2/c      24    11.11       2.5
I-4       12    11.13       3.2
I-4       12    11.13       3.2
P2/c      24    11.35       3.2
P2/c      24    11.35       3.2
P-1       24    11.13       3.4
P-1       24    11.13       3.4

The lowest of them:
P-1; a 4.893, b 6.554, c 9.556, α 96.5, β 104.8, γ 111.8
Er 2i 0.935 0.562 0.811
Cr 2i 0.690 0.817 0.066
Cr 2i 0.815 0.690 0.441
In 2i 0.561 0.938 0.685
O 2i 0.964 0.267 0.673
O 2i 0.019 0.060 0.158
O 2i 0.935 0.293 0.390
O 2i 0.451 0.807 0.898
O 2i 0.172 0.381 0.971
O 2i 0.467 0.777 0.183
O 2i 0.665 0.881 0.478
O 2i 0.498 0.441 0.351
Er has 8 O at 2.27–2.38 Å; Cr has 4 O at 1.70–1.73 Å; In has 8 O at 2.19–2.40 Å.

The lowest states of the two searches for Er2CrIn2O7, in the potential:
group  atoms  Å³/atom  meV/atom
P-1       24    13.07       0.0
P21       24    13.05       4.4
P1        24    13.10       7.0
P-1       24    13.13       7.3
P1        24    13.09       9.2
P-1       24    13.00       9.8
P1        24    12.45      11.5
P-1       24    12.81      12.2
P1        24    12.28      16.3
C2        24    12.57      18.2
P1        24    12.35      18.3
P-1       24    12.48      18.5

The lowest of them:
P-1; a 3.431, b 8.906, c 10.712, α 73.4, β 89.1, γ 88.5
Er 2i 0.230 0.822 0.065
Er 2i 0.256 0.382 0.638
Cr 2i 0.499 0.984 0.755
In 2i 0.750 0.598 0.862
In 2i 0.224 0.836 0.555
O 2i 0.720 0.830 0.200
O 2i 0.761 0.369 0.502
O 2i 0.738 0.915 0.929
O 2i 0.242 0.628 0.960
O 2i 0.754 0.430 0.762
O 2i 0.709 0.794 0.695
O 2i 0.734 0.927 0.425
Er has 6 or 7 O at 2.17–2.47 Å; Cr has 4 O at 1.98–2.08 Å; In has 5 or 6 O at 2.07–2.35 Å.

The lowest states of the two searches for ErCr2In3O9, in the potential:
group  atoms  Å³/atom  meV/atom
P3        30    11.53       0.0
P3        30    11.55       0.2
P3        30    11.55       0.2
P3        30    11.57       4.3
P3        30    11.57       5.1
P3        30    11.57       5.1
P3        30    11.82       5.3
P3        30    11.56       5.6
P3        30    11.57       7.0
P1        30    11.57       7.0
P3        30    11.59       7.8
P1        30    11.58       8.8

The lowest of them:
P3; a 5.357, b 5.357, c 13.916, α 90.0, β 90.0, γ 120.0
Er 1b 0.333 0.667 0.127
Er 1a 0.000 0.000 0.292
Cr 1b 0.333 0.667 0.344
Cr 1b 0.333 0.667 0.855
Cr 1c 0.667 0.333 0.185
Cr 1a 0.000 0.000 0.021
In 1a 0.000 0.000 0.517
In 1a 0.000 0.000 0.816
In 1b 0.333 0.667 0.641
In 1c 0.667 0.333 0.465
In 1c 0.667 0.333 0.693
In 1c 0.667 0.333 0.977
O 3d 0.593 0.978 0.250
O 3d 0.041 0.384 0.763
O 3d 0.680 0.709 0.412
O 3d 0.730 0.655 0.092
O 3d 0.674 0.042 0.586
O 3d 0.678 0.962 0.929
Er has 6 O at 2.20–2.34 Å; Cr has 6 O at 1.95–2.08 Å; In has 6 O at 2.07–2.31 Å.

The lowest of them:
P-1; a 6.612, b 7.108, c 7.976, α 77.0, β 71.4, γ 73.9
Er 2i 0.354 0.863 0.694
Er 2i 0.999 0.247 0.502
Er 2i 0.357 0.363 0.691
Cr 2i 0.743 0.958 0.921
In 2i 0.764 0.457 0.921
O 2i 0.668 0.841 0.476
O 2i 0.004 0.542 0.320
O 2i 0.492 0.959 0.167
O 2i 0.970 0.957 0.697
O 2i 0.168 0.304 0.998
O 2i 0.670 0.335 0.477
O 2i 0.521 0.454 0.175
O 2i 0.198 0.855 0.002
Er has 6 or 7 O at 2.15–2.44 Å; Cr has 4 O at 1.76–1.93 Å; In has 5 O at 2.04–2.15 Å.

The lowest states of the two searches for ErCrIn3O6, in the potential:
group  atoms  Å³/atom  meV/atom
P3        22    13.78       0.0
P3        22    13.77       1.7
R3        22    14.11       3.5
P3        22    13.73       5.5
R3        22    13.67       7.3
R3        22    13.48      10.5
P1        22    14.23      12.4
R3        22    13.62      13.8
P1        44    13.44      17.0
P1        44    13.40      17.4
R3        22    13.63      17.6
R3        22    13.60      18.7

The lowest of them:
P3; a 5.419, b 5.419, c 11.920, α 90.0, β 90.0, γ 120.0
Er 1c 0.667 0.333 0.756
Er 1a 0.000 0.000 0.576
Cr 1b 0.333 0.667 0.746
Cr 1b 0.333 0.667 0.952
In 1b 0.333 0.667 0.195
In 1a 0.000 0.000 0.300
In 1a 0.000 0.000 0.947
In 1c 0.667 0.333 0.358
In 1b 0.333 0.667 0.509
In 1c 0.667 0.333 0.114
O 3d 0.612 0.968 0.647
O 3d 0.038 0.679 0.047
O 3d 0.322 0.954 0.851
O 3d 0.305 0.006 0.438
Er has 6 O at 2.20–2.32 Å; Cr has 6 O at 1.96–2.02 Å; In has 3 or 6 O at 2.10–2.40 Å; Cr–Cr contacts of 2.46 Å.

The lowest states of the two searches for ErCr3InO11, in the potential:
group  atoms  Å³/atom  meV/atom
P1        16    13.87       0.0
P1        16    13.88      12.6
P1        16    13.87      12.6
P1        32    12.69      17.3
P1        16    14.47      18.8
P1        16    14.47      18.8
P1        16    14.24      19.0
P1        32    14.35      20.0
P1        16    14.58      20.9
P1        16    14.57      20.9
P1        32    14.53      21.3
P1        16    12.98      21.4

The lowest of them:
P1; a 5.480, b 6.523, c 7.192, α 92.5, β 107.6, γ 112.9
Er 0.775 0.097 0.449
Cr 0.424 0.557 0.342
Cr 0.453 0.313 0.679
Cr 0.667 0.992 0.932
In 0.080 0.710 0.547
O 0.151 0.059 0.643
O 0.199 0.422 0.507
O 0.244 0.421 0.128
O 0.758 0.761 0.340
O 0.357 0.769 0.845
O 0.691 0.151 0.742
O 0.690 0.141 0.133
O 0.914 0.913 0.974
O 0.359 0.805 0.393
O 0.568 0.466 0.885
O 0.653 0.418 0.503
Er has 7 O at 2.22–2.48 Å; Cr has 4 or 5 O at 1.55–1.96 Å, not counting any longer bonds; In has 6 O at 2.07–2.29 Å.
